# Phonons of F1-1 in DFT: KGdAl8O14

Calculated with VASP (r²SCAN+rVV10) and phonopy.

## The displacements

| Run | Atom | Displacement (Å) | Energy above the undisplaced cell (meV) | Restoring force over displacement (eV/Å²) | Electronic steps |
| --- | --- | --- | --- | --- | --- |
| 1 | O 1 | 0.0060 0.0160 0.0104 | 6.38 | 29.613 | 23 |
| 2 | O 1 | 0.0200 0.0000 −0.0000 | 1.01 | 5.130 | 23 |
| 3 | O 5 | 0.0100 0.0000 0.0173 | 5.55 | 26.905 | 23 |
| 4 | O 5 | 0.0200 0.0000 −0.0000 | 3.72 | 16.869 | 23 |
| 5 | O 5 | 0.0000 0.0200 0.0000 | 3.13 | 13.148 | 23 |
| 6 | O 7 | 0.0100 0.0000 0.0173 | 4.02 | 18.320 | 23 |
| 7 | O 7 | 0.0200 0.0000 −0.0000 | 5.74 | 27.082 | 23 |
| 8 | O 7 | 0.0000 0.0200 0.0000 | 3.71 | 15.329 | 23 |
| 9 | O 9 | 0.0100 0.0000 0.0173 | 3.95 | 18.720 | 23 |
| 10 | O 9 | 0.0200 0.0000 −0.0000 | 4.37 | 20.293 | 23 |
| 11 | O 9 | 0.0000 0.0200 0.0000 | 3.43 | 13.635 | 23 |
| 12 | O 29 | 0.0060 0.0160 0.0104 | 6.67 | 31.316 | 23 |
| 13 | O 29 | 0.0200 0.0000 −0.0000 | 0.71 | 4.142 | 23 |
| 14 | O 33 | 0.0100 0.0000 0.0173 | 5.39 | 25.164 | 23 |
| 15 | O 33 | 0.0200 0.0000 −0.0000 | 4.16 | 18.917 | 23 |
| 16 | O 33 | 0.0000 0.0200 0.0000 | 3.44 | 13.805 | 23 |
| 17 | O 35 | 0.0100 0.0000 0.0173 | 3.96 | 17.286 | 23 |
| 18 | O 35 | 0.0200 0.0000 −0.0000 | 5.35 | 25.556 | 23 |
| 19 | O 35 | 0.0000 0.0200 0.0000 | 2.66 | 10.878 | 23 |
| 20 | O 37 | 0.0100 0.0000 0.0173 | 3.71 | 16.532 | 24 |
| 21 | O 37 | 0.0200 0.0000 −0.0000 | 3.70 | 16.652 | 24 |
| 22 | O 37 | 0.0000 0.0200 0.0000 | 3.17 | 13.248 | 23 |
| 23 | Al 57 | 0.0100 0.0000 0.0173 | 6.51 | 30.227 | 23 |
| 24 | Al 57 | 0.0200 0.0000 −0.0000 | 6.36 | 30.071 | 23 |
| 25 | Al 57 | 0.0000 0.0200 0.0000 | 6.22 | 29.769 | 23 |
| 26 | Al 65 | 0.0100 0.0000 0.0173 | 5.21 | 24.076 | 23 |
| 27 | Al 65 | 0.0200 0.0000 −0.0000 | 4.72 | 21.647 | 23 |
| 28 | Al 65 | 0.0000 0.0200 0.0000 | 3.86 | 17.475 | 23 |
| 29 | Al 73 | 0.0100 0.0000 0.0173 | 6.10 | 28.377 | 23 |
| 30 | Al 73 | 0.0200 0.0000 −0.0000 | 6.52 | 31.164 | 23 |
| 31 | Al 73 | 0.0000 0.0200 0.0000 | 6.42 | 30.459 | 23 |
| 32 | Al 81 | 0.0100 0.0000 0.0173 | 4.61 | 21.265 | 23 |
| 33 | Al 81 | 0.0200 0.0000 −0.0000 | 5.30 | 24.724 | 23 |
| 34 | Al 81 | 0.0000 0.0200 0.0000 | 3.91 | 17.908 | 23 |
| 35 | K 89 | 0.0060 0.0160 0.0104 | 1.24 | 4.941 | 23 |
| 36 | K 89 | 0.0200 0.0000 −0.0000 | 0.46 | 3.020 | 23 |
| 37 | Gd 93 | 0.0060 0.0160 0.0104 | 2.14 | 9.072 | 23 |
| 38 | Gd 93 | 0.0200 0.0000 −0.0000 | 1.44 | 6.641 | 23 |
| 39 | O 1 | −0.0060 −0.0160 −0.0104 | 6.45 | 30.648 | 24 |
| 40 | O 1 | −0.0200 0.0000 0.0000 | 1.02 | 5.011 | 23 |
| 41 | O 5 | −0.0100 0.0000 −0.0173 | 5.62 | 25.101 | 23 |
| 42 | O 5 | −0.0200 0.0000 0.0000 | 3.88 | 17.293 | 24 |
| 43 | O 5 | 0.0000 −0.0200 0.0000 | 2.98 | 13.558 | 24 |
| 44 | O 7 | −0.0100 0.0000 −0.0173 | 4.23 | 19.056 | 23 |
| 45 | O 7 | −0.0200 0.0000 0.0000 | 5.52 | 25.435 | 23 |
| 46 | O 7 | 0.0000 −0.0200 0.0000 | 3.25 | 15.659 | 23 |
| 47 | O 9 | −0.0100 0.0000 −0.0173 | 4.40 | 19.201 | 23 |
| 48 | O 9 | −0.0200 0.0000 0.0000 | 4.35 | 19.484 | 23 |
| 49 | O 9 | 0.0000 −0.0200 0.0000 | 2.85 | 13.959 | 23 |
| 50 | O 29 | −0.0060 −0.0160 −0.0104 | 6.47 | 30.539 | 23 |
| 51 | O 29 | −0.0200 0.0000 0.0000 | 0.95 | 4.205 | 24 |
| 52 | O 33 | −0.0100 0.0000 −0.0173 | 5.14 | 23.590 | 23 |
| 53 | O 33 | −0.0200 0.0000 0.0000 | 4.26 | 19.296 | 23 |
| 54 | O 33 | 0.0000 −0.0200 0.0000 | 2.93 | 14.173 | 23 |
| 55 | O 35 | −0.0100 0.0000 −0.0173 | 3.80 | 17.678 | 23 |
| 56 | O 35 | −0.0200 0.0000 0.0000 | 5.30 | 23.863 | 23 |
| 57 | O 35 | 0.0000 −0.0200 0.0000 | 2.53 | 11.258 | 24 |
| 58 | O 37 | −0.0100 0.0000 −0.0173 | 3.76 | 16.925 | 23 |
| 59 | O 37 | −0.0200 0.0000 0.0000 | 3.65 | 16.292 | 23 |
| 60 | O 37 | 0.0000 −0.0200 0.0000 | 2.96 | 13.607 | 23 |
| 61 | Al 57 | −0.0100 0.0000 −0.0173 | 6.75 | 32.210 | 23 |
| 62 | Al 57 | −0.0200 0.0000 0.0000 | 6.08 | 28.313 | 23 |
| 63 | Al 57 | 0.0000 −0.0200 0.0000 | 5.99 | 27.400 | 23 |
| 64 | Al 65 | −0.0100 0.0000 −0.0173 | 5.22 | 24.236 | 23 |
| 65 | Al 65 | −0.0200 0.0000 0.0000 | 4.70 | 21.627 | 23 |
| 66 | Al 65 | 0.0000 −0.0200 0.0000 | 3.92 | 17.554 | 23 |
| 67 | Al 73 | −0.0100 0.0000 −0.0173 | 6.32 | 29.887 | 23 |
| 68 | Al 73 | −0.0200 0.0000 0.0000 | 6.36 | 29.377 | 23 |
| 69 | Al 73 | 0.0000 −0.0200 0.0000 | 6.04 | 27.992 | 23 |
| 70 | Al 81 | −0.0100 0.0000 −0.0173 | 4.69 | 21.426 | 23 |
| 71 | Al 81 | −0.0200 0.0000 0.0000 | 5.28 | 24.342 | 23 |
| 72 | Al 81 | 0.0000 −0.0200 0.0000 | 4.08 | 18.194 | 23 |
| 73 | K 89 | −0.0060 −0.0160 −0.0104 | 1.50 | 4.897 | 25 |
| 74 | K 89 | −0.0200 0.0000 0.0000 | 0.73 | 2.963 | 23 |
| 75 | Gd 93 | −0.0060 −0.0160 −0.0104 | 2.28 | 9.184 | 23 |
| 76 | Gd 93 | −0.0200 0.0000 0.0000 | 1.20 | 6.568 | 24 |

## The run that the report quotes

```
DAV:  17    -0.104649156852E+04   -0.27050E-02   -0.65860E-03  2392   0.254E-01    0.155E+00
DAV:  18    -0.104649179580E+04   -0.22728E-03   -0.21808E-03  2920   0.132E-01    0.150E+00
DAV:  19    -0.104649190567E+04   -0.10987E-03   -0.53568E-04  2904   0.636E-02    0.991E-01
DAV:  20    -0.104649198723E+04   -0.81562E-04   -0.18451E-04  2744   0.468E-02    0.421E-01
DAV:  21    -0.104649203675E+04   -0.49518E-04   -0.66548E-05  2600   0.261E-02    0.195E-01
DAV:  22    -0.104649206729E+04   -0.30535E-04   -0.56314E-05  2288   0.246E-02    0.455E-02
DAV:  23    -0.104649206795E+04   -0.66035E-06   -0.11444E-05  1800   0.108E-02
   1 F= -.10464921E+04 E0= -.10464921E+04  d E =-.411519E-21  mag=    27.9999
```

```
  FREE ENERGIE OF THE ION-ELECTRON SYSTEM (eV)
  ---------------------------------------------------
  free  energy   TOTEN  =     -1046.49206795 eV

  energy  without entropy=    -1046.49206795  energy(sigma->0) =    -1046.49206795
 POSITION                                       TOTAL-FORCE (eV/Angst)
 -----------------------------------------------------------------------------------
      9.80286      9.71446      0.39123         0.001644     -0.005758      0.001071
      4.95635      9.71446      0.39209        -0.001137     -0.005641     -0.005522
      4.72375      3.23815      7.99607        -0.000030      0.004489      0.006555
      9.57027      3.23815      7.99520        -0.000687      0.004610      0.005791
      4.02054      7.55070      6.94437         0.004992     -0.003844      0.012490
      8.86705      7.55070      6.94351         0.005146     -0.002947      0.012264
      3.19340      0.98432      0.04211         0.005010     -0.008426      0.002571
      8.03991      0.98432      0.04125         0.005783     -0.008478      0.004766
      3.18373      0.98159      2.78798        -0.001855     -0.007681      0.011454
      8.03025      0.98159      2.78712        -0.000713     -0.012197      0.013499
     11.34288      7.45789      5.59932         0.001361     -0.004111     -0.029016
      6.49637      7.45789      5.60018         0.000174     -0.013241     -0.014641
     11.33322      7.46062      8.34519        -0.005120     -0.011704     -0.003313
      6.48670      7.46062      8.34605        -0.005382     -0.009659      0.002551
     10.50608      1.07439      1.44293        -0.006661      0.001787     -0.015874
      5.65956      1.07439      1.44379        -0.004313     -0.000157     -0.013689
     10.50608      5.40191      1.44293        -0.001695      0.011643     -0.006173
      5.65956      5.40191      1.44379        -0.005863      0.003935     -0.012356
     11.33322     11.96829      8.34519        -0.005377      0.009944      0.000308
      6.48670     11.96829      8.34605        -0.005689      0.008470     -0.004090
     11.34288     11.97102      5.59932        -0.011711      0.041780      0.004654
      6.49637     11.97102      5.60018         0.004914      0.012589     -0.012359
      3.18373      5.49472      2.78798        -0.004477      0.018978      0.013379
      8.03025      5.49472      2.78712         0.001190      0.015404      0.013541
      3.19340      5.49198      0.04211         0.004090      0.012365      0.004537
      8.03991      5.49198      0.04125         0.005873      0.011544      0.004030
      4.02054     11.87822      6.94437         0.008062      0.001986      0.019793
      8.86705     11.87822      6.94351         0.002217      0.001411      0.014414
      2.36218      9.73048      3.86760        -0.031952     -0.725041     -0.072931
      7.20272      9.71446      3.85636         0.009870     -0.005506     -0.008383
     12.17041      3.23815      4.53007        -0.006513      0.006183      0.006445
      7.32389      3.23815      4.53094        -0.005364      0.004439      0.006850
     11.16531      7.54140      2.71477         0.031054      0.056421      0.031949
      6.31879      7.54140      2.71564         0.003134     -0.012520      0.002326
     10.36524      1.14811      4.22386         0.006835      0.003195     -0.008241
      5.51872      1.14811      4.22472         0.014162      0.005344     -0.006742
     10.55001      1.12137      6.84271        -0.006117      0.003588      0.007688
      5.70349      1.12137      6.84357        -0.002283     -0.000834      0.005198
      3.97661      7.59768      1.54459        -0.004474     -0.003565      0.000094
      8.82312      7.59768      1.54373         0.008330     -0.002855     -0.000841
      4.16138      7.62441      4.16343        -0.025767      0.006644     -0.001280
      9.00789      7.62441      4.16257        -0.002484     -0.001639      0.004645
      3.36130      1.06509      5.67252        -0.001517     -0.003182     -0.000109
      8.20782      1.06509      5.67166        -0.003514     -0.008595     -0.002235
      3.36130      5.41121      5.67252        -0.004663      0.014713     -0.002817
      8.20782      5.41121      5.67166        -0.002783      0.013355     -0.002275
      4.16138     11.80450      4.16343         0.023617      0.041227      0.005664
      9.00789     11.80450      4.16257        -0.013344     -0.001554      0.004502
      3.97661     11.83124      1.54459         0.004575      0.001661     -0.009581
      8.82312     11.83124      1.54373         0.002485     -0.002079     -0.003699
     10.55001      5.35493      6.84271        -0.001456      0.007318      0.002611
      5.70349      5.35493      6.84357        -0.002200      0.005870      0.005300
     10.36524      5.32820      4.22386         0.010687      0.009391     -0.011411
      5.51872      5.32820      4.22472         0.007385      0.005947     -0.008321
     11.16531     11.88752      2.71477        -0.013030      0.027909     -0.018909
      6.31879     11.88752      2.71564         0.007792      0.008796     -0.000220
      4.83947      8.00654      0.03930         0.001852      0.008229     -0.002069
      9.68599      8.00654      0.03844        -0.003626      0.005406     -0.005675
      9.68714      1.53023      8.34800         0.001442     -0.001515     -0.000686
      4.84063      1.53023      8.34886         0.000563     -0.001411      0.000055
      9.68714      4.94607      8.34800         0.001086     -0.006881     -0.000555
      4.84063      4.94607      8.34886        -0.000939     -0.007179     -0.003652
      4.83947     11.42237      0.03930         0.000329      0.001523     -0.000768
      9.68599     11.42237      0.03844        -0.001379      0.004475     -0.004283
      2.38414      6.52043      1.38855         0.009898     -0.009510     -0.014660
      7.23065      6.52043      1.38769        -0.002651     -0.000215     -0.001073
     12.14248      0.04413      6.99874        -0.004103     -0.006114     -0.010497
      7.29596      0.04413      6.99960         0.000329      0.000016     -0.000270
     12.14248      6.43217      6.99874         0.002605     -0.004244      0.004758
      7.29596      6.43217      6.99960         0.000650     -0.003666     -0.001355
      2.38414     12.90848      1.38855        -0.001704     -0.005241      0.006432
      7.23065     12.90848      1.38769        -0.002641     -0.002301     -0.001086
      2.43296      7.99564      4.13720         0.008648      0.230340     -0.006404
      7.27948      7.99564      4.13634        -0.001362      0.003326     -0.000333
     12.09365      1.51934      4.25009        -0.001073     -0.010169      0.001003
      7.24713      1.51934      4.25095        -0.004197     -0.003697      0.000259
     12.09365      4.95696      4.25009        -0.000229     -0.008911      0.003663
      7.24713      4.95696      4.25095        -0.002173     -0.004223      0.001381
      2.43296     11.43327      4.13720         0.026391      0.294997      0.061100
      7.27948     11.43327      4.13634        -0.001124      0.005662      0.000965
      9.71582      6.57425      5.59921        -0.003832     -0.000618      0.004761
      4.86930      6.57425      5.60007         0.002848      0.000668      0.005355
      4.81080      0.09795      2.78809        -0.007317     -0.004620      0.010990
      9.65731      0.09795      2.78723         0.006373      0.001135      0.000582
      4.81080      6.37836      2.78809         0.004207     -0.007981     -0.002273
      9.65731      6.37836      2.78723        -0.017513     -0.015650      0.001168
      9.71582     12.85466      5.59921         0.014192     -0.010186      0.001469
      4.86930     12.85466      5.60007        -0.006645     -0.013134     -0.011011
     12.06037      9.71446      6.99966         0.007982      0.007823      0.004314
      7.21386      9.71446      7.00052         0.007501      0.003594      0.008886
      2.46624      3.23815      1.38764        -0.007191     -0.003754     -0.009753
      7.31276      3.23815      1.38678        -0.007521     -0.002832     -0.009756
      9.71982      9.71446      2.70678        -0.017529      0.034945      0.007187
      4.87330      9.71446      2.70764        -0.004682      0.030312      0.018803
      4.80679      3.23815      5.68052         0.004797     -0.010071     -0.007041
      9.65331      3.23815      5.67966         0.005530     -0.010051     -0.005839
 -----------------------------------------------------------------------------------
    total drift:                                0.000416      0.000964     -0.000118
```

## Frequencies at the wave vectors that the supercell holds, in THz

(0.500, 0.500, 0.000): 1.42 2.03 2.13 2.40 2.92 2.98 3.27 3.55 3.59 3.79 4.05 4.08 4.23 4.73 5.08 5.52 5.71 5.82 6.03 6.07 6.44 6.63 6.81 6.91 7.02 7.05 7.12 7.45 7.55 7.90 7.95 8.03 8.09 8.12 8.32 8.32 8.39 8.73 8.74 8.84 8.95 8.98 9.17 9.19 9.23 9.26 9.41 9.41 9.42 9.59 10.26 10.37 10.61 10.64 10.67 10.92 10.98 11.14 11.29 11.55 11.59 12.09 12.21 12.44 12.70 12.93 12.96 12.99 13.01 13.29 13.43 13.47 13.64 13.70 13.75 13.80 13.87 13.94 14.25 14.29 14.36 14.48 14.66 14.70 14.70 14.85 14.92 15.09 15.43 15.68 15.70 15.83 16.10 16.32 16.33 16.64 16.92 16.97 17.04 17.28 17.59 17.78 17.90 18.03 18.16 18.35 18.37 18.40 18.72 18.83 19.09 19.12 19.19 19.55 19.77 20.36 21.56 21.82 21.94 22.07 22.41 22.45 22.55 23.02 23.21 23.48 23.73 23.79 24.32 24.32 24.44 24.63 24.76 24.87 25.24 25.24 26.03 26.55 26.67 26.96 27.95 28.49 28.55 29.10
